# A search for the first reaction for S1: LiGaPdI4

Its self-consistent runs, the preliminary ones and those for corrections included. Energies and band edges depend on the cutoff and k-points, and different programs and functionals share no zero
| Program | Functional | Cutoff (eV) | Cell | Å³/atom | k-points | Energy (eV) | Pressure (GPa) | Largest force (eV/Å) |
| --- | --- | --- | --- | --- | --- | --- | --- | --- |
| VASP | r2scan+rvv10 (spin) | 500 | Ga4Pd8 | 14.585 | 12 | −220.20502 |  | 0.1145 |
| VASP | r2scan+rvv10 | 600 | Ga4Pd8 | 14.441 | 16 | −220.30034 | 0.067 | 0.0079 |
| VASP | r2scan+rvv10 (spin) | 500 | Ga4Pd8 | 14.441 | 36 | −220.22073 |  | 0.0338 |
| VASP | r2scan+rvv10 | 500 | Ga4Pd8 | 14.441 | 36 | −220.22073 |  | 0.0338 |
| VASP | r2scan+rvv10 | 600 | Ga4Pd8 | 14.441 | 60 | −220.30290 | −0.013 | 0.0335 |
| VASP | r2scan+rvv10 (spin) | 500 | Li1I1 | 26.575 | 10 | −31.13830 |  | 0.0000 |
| VASP | r2scan+rvv10 | 600 | Li1I1 | 26.802 | 8 | −31.13117 | −0.007 | 0.0000 |
| VASP | r2scan+rvv10 | 600 | Li1I1 | 26.802 | 20 | −31.14551 | −0.154 | 0.0000 |
| VASP | r2scan+rvv10 (spin) | 500 | Li4Ga4I16 | 39.202 | 5 | −469.68054 |  | 0.0755 |
| VASP | r2scan+rvv10 | 600 | Li4Ga4I16 | 36.425 | 3 | −469.87655 | −0.031 | 0.0133 |
| VASP | r2scan+rvv10 | 600 | Li4Ga4I16 | 36.425 | 11 | −469.93204 | −0.075 | 0.0184 |
